# Searches of neighbouring compositions: Ba12Zr2Ti2Si3Ge3Pb2O36

DFT here is VASP in r²SCAN+rVV10. “The potential” is a learned interatomic potential.

Ba4ZrTiSiGePbO14, as DFT relaxed it:
P1; a 6.349, b 8.726, c 13.214, α 79.1, β 88.8, γ 82.4
Ba 0.556 0.837 0.304
Ba 0.048 0.129 0.205
Ba 0.011 0.234 0.484
Ba 0.448 0.741 0.992
Ba 0.960 0.870 0.793
Ba 0.440 0.163 0.692
Ba 0.553 0.255 0.006
Ba 0.993 0.739 0.515
Zr 0.242 0.538 0.245
Zr 0.768 0.449 0.756
Ti 0.751 0.476 0.247
Ti 0.256 0.518 0.755
Si 0.519 0.181 0.376
Si 0.073 0.176 0.886
Ge 0.931 0.827 0.110
Ge 0.486 0.821 0.619
Pb 0.506 0.493 0.499
Pb 0.001 0.496 0.999
O 0.512 0.344 0.287
O 0.925 0.661 0.214
O 0.045 0.372 0.292
O 0.799 0.392 0.126
O 0.260 0.490 0.092
O 0.268 0.619 0.379
O 0.530 0.627 0.194
O 0.751 0.511 0.393
O 0.192 0.857 0.133
O 0.758 0.084 0.376
O 0.334 0.081 0.353
O 0.457 0.247 0.483
O 0.882 0.757 0.997
O 0.738 0.982 0.129
O 0.086 0.332 0.791
O 0.494 0.647 0.717
O 0.479 0.364 0.804
O 0.262 0.478 0.607
O 0.743 0.372 0.621
O 0.740 0.506 0.907
O 0.964 0.619 0.708
O 0.207 0.601 0.875
O 0.686 0.928 0.643
O 0.249 0.030 0.870
O 0.830 0.149 0.867
O 0.114 0.236 0.994
O 0.561 0.741 0.508
O 0.228 0.924 0.618
Ba has 6 to 8 O at 2.54–3.11 Å; Zr has 6 O at 2.04–2.28 Å; Ti has 6 O at 1.85–2.05 Å; Si has 4 O at 1.62–1.68 Å; Ge has 4 O at 1.74–1.81 Å; Pb has 6 O at 2.06–2.30 Å.

The relaxation of Ba4ZrTiSiGePbO14 on the coarser k-mesh, printed by the script:
step   energy/eV  volume/Å³  force/(eV/Å)  pressure/GPa  cycles
   1   -746.8083    708.445        0.3663          1.57      10
   2  -746.78586    721.909        0.3759         0.361      17
   3  -746.86892    713.312        0.1944        -0.164      15
   4  -746.87369    713.352        0.1175        -0.139      16
   5  -746.87984    712.651         0.051        -0.111      17
   6  -746.85317    708.576        0.3189         0.483      13
   7  -746.87934    711.529        0.0189         0.234      27
   8  -746.88022    712.616        0.0216         0.072      14

VASP's OSZICAR for Ba4ZrTiSiGePbO14, on the final 4×3×2 k-mesh:
       N       E                     dE             d eps       ncg     rms          rms(c)
DAV:   1    -0.747066220988E+03   -0.74707E+03   -0.11770E+01 11656   0.187E+01    0.426E+00
DAV:   2    -0.746951168086E+03    0.11505E+00   -0.10354E+00 12438   0.883E+00    0.328E+00
DAV:   3    -0.746925505780E+03    0.25662E-01   -0.15667E-01 12352   0.308E+00    0.215E+00
DAV:   4    -0.746924720366E+03    0.78541E-03   -0.10532E-01 11884   0.140E+00    0.485E-01
DAV:   5    -0.746921127005E+03    0.35934E-02   -0.24903E-02 12312   0.104E+00    0.172E-01
DAV:   6    -0.746921527462E+03   -0.40046E-03   -0.46249E-03 12544   0.298E-01    0.147E-01
DAV:   7    -0.746921503019E+03    0.24442E-04   -0.35058E-04 11456   0.118E-01    0.115E-01
DAV:   8    -0.746921524542E+03   -0.21523E-04   -0.17375E-04 10640   0.653E-02    0.457E-02
DAV:   9    -0.746921529709E+03   -0.51667E-05   -0.29251E-05  6264   0.528E-02
   1 F= -.74692153E+03 E0= -.74692153E+03  d E =-.170748E-95

PbO2, as DFT relaxed it:
P42/mnm; a 4.964, b 4.964, c 3.413, α 90.0, β 90.0, γ 90.0
Pb 2a 0.000 0.000 0.000
O 4f 0.307 0.307 0.000
Pb has 6 O at 2.16–2.18 Å.

The relaxation of PbO2 on the coarser k-mesh, printed by the script:
step   energy/eV  volume/Å³  force/(eV/Å)  pressure/GPa  cycles
   1  -140.24211     85.017        0.0891         -1.02       9
   2  -140.24897     84.122        0.0162         0.037      10

VASP's OSZICAR for PbO2, on the final 7×5×5 k-mesh:
       N       E                     dE             d eps       ncg     rms          rms(c)
DAV:   1    -0.140243327415E+03   -0.14024E+03   -0.12698E+00  3360   0.169E+01    0.930E-01
DAV:   2    -0.140243872631E+03   -0.54522E-03   -0.63475E-02  4072   0.312E+00    0.488E-01
DAV:   3    -0.140244463065E+03   -0.59043E-03   -0.38542E-03  3472   0.813E-01    0.128E-01
DAV:   4    -0.140244632276E+03   -0.16921E-03   -0.42183E-04  3864   0.206E-01    0.272E-02
DAV:   5    -0.140244623291E+03    0.89852E-05   -0.53127E-05  3728   0.153E-01    0.839E-03
DAV:   6    -0.140244625645E+03   -0.23539E-05   -0.41159E-06  2448   0.214E-02    0.327E-03
DAV:   7    -0.140244624385E+03    0.12597E-05   -0.84932E-07  1736   0.114E-02
   1 F= -.14024462E+03 E0= -.14024462E+03  d E =-.158590E-05

ZrO2, as DFT relaxed it:
P21/c; a 5.131, b 5.230, c 5.296, α 90.0, β 99.2, γ 90.0
Zr 4e 0.723 0.959 0.790
O 4e 0.073 0.159 0.838
O 4e 0.552 0.258 0.020
Zr has 7 O at 2.06–2.25 Å.

The relaxation of ZrO2 on the coarser k-mesh, printed by the script:
step   energy/eV  volume/Å³  force/(eV/Å)  pressure/GPa  cycles
   1  -189.19157    141.959        0.0598        -1.441       9
   2  -189.20297    140.459        0.0279        -0.221      12
   3   -189.2032    140.306        0.0095         0.104      10

VASP's OSZICAR for ZrO2, on the final 5×5×5 k-mesh:
       N       E                     dE             d eps       ncg     rms          rms(c)
DAV:   1    -0.189353290768E+03   -0.18935E+03   -0.51325E+00  6740   0.153E+01    0.227E+00
DAV:   2    -0.189216374250E+03    0.13692E+00   -0.39635E-01  7980   0.614E+00    0.101E+00
DAV:   3    -0.189205361577E+03    0.11013E-01   -0.75939E-02  7339   0.142E+00    0.500E-01
DAV:   4    -0.189204524909E+03    0.83667E-03   -0.17615E-02  7700   0.109E+00    0.157E-01
DAV:   5    -0.189204176987E+03    0.34792E-03   -0.49971E-03  7850   0.528E-01    0.965E-02
DAV:   6    -0.189203970329E+03    0.20666E-03   -0.62310E-04  7788   0.219E-01    0.257E-02
DAV:   7    -0.189203958106E+03    0.12223E-04   -0.42813E-05  7027   0.413E-02    0.139E-02
DAV:   8    -0.189203948543E+03    0.95631E-05   -0.22297E-05  6284   0.349E-02    0.292E-03
DAV:   9    -0.189203949672E+03   -0.11287E-05   -0.33803E-06  4428   0.183E-02
   1 F= -.18920395E+03 E0= -.18920395E+03  d E =-.494771E-33

The lowest states of the two searches for Ba5ZrTiSiGePbO15, in the potential:
group  atoms  Å³/atom  meV/atom
P1        50    14.63       0.0
P1        50    14.62       0.5
P1        50    14.62       0.5
P1        50    14.62       0.8
P1        50    14.47       1.1
P1        50    14.63       2.0
P1        50    14.01       2.6
P1        50    14.47       5.8
P1        50    14.48       6.1
P1        50    14.40       6.3
P1        50    14.44       6.4
P1        25    14.44       7.0

The lowest of them:
P1; a 8.978, b 10.058, c 10.083, α 78.8, β 63.6, γ 63.7
Ba 0.294 0.706 0.133
Ba 0.184 0.499 0.503
Ba 0.122 0.303 0.858
Ba 0.058 0.086 0.303
Ba 0.927 0.863 0.703
Ba 0.853 0.699 0.079
Ba 0.778 0.499 0.506
Ba 0.644 0.303 0.914
Ba 0.487 0.138 0.303
Ba 0.433 0.920 0.701
Zr 0.311 0.601 0.802
Zr 0.613 0.198 0.603
Ti 0.965 0.999 0.998
Ti 0.465 0.002 0.997
Si 0.048 0.151 0.633
Si 0.700 0.635 0.846
Ge 0.837 0.846 0.372
Ge 0.184 0.373 0.152
Pb 0.713 0.397 0.200
Pb 0.408 0.803 0.400
O 0.247 0.507 0.029
O 0.396 0.710 0.610
O 0.504 0.393 0.713
O 0.110 0.587 0.789
O 0.527 0.615 0.847
O 0.140 0.805 0.925
O 0.058 0.073 0.791
O 0.143 0.346 0.336
O 0.234 0.043 0.503
O 0.876 0.147 0.617
O 0.401 0.212 0.585
O 0.002 0.322 0.649
O 0.826 0.650 0.675
O 0.933 0.931 0.203
O 0.982 0.662 0.344
O 0.623 0.858 0.397
O 0.181 0.789 0.414
O 0.777 0.969 0.506
O 0.723 0.286 0.399
O 0.776 0.506 0.954
O 0.868 0.200 0.066
O 0.470 0.418 0.212
O 0.987 0.392 0.136
O 0.628 0.603 0.292
O 0.442 0.928 0.197
O 0.566 0.072 0.802
O 0.628 0.794 0.925
O 0.266 0.006 0.000
O 0.770 0.997 0.999
O 0.369 0.204 0.071
Ba has 8 to 10 O at 2.59–3.26 Å; Zr has 6 O at 1.93–2.25 Å; Ti has 5 O at 1.76–2.00 Å, not counting any longer bonds; Si has 4 O at 1.60–1.66 Å; Ge has 4 O at 1.72–1.78 Å; Pb has 6 O at 2.04–2.43 Å.

The lowest states of the two searches for Ba6ZrTiSiGe2PbO18, in the potential:
group  atoms  Å³/atom  meV/atom
P1        60    14.10       0.0
P1        60    14.06       1.3
P1        60    13.83       1.8
P1        60    13.99       2.8
P1        60    14.13       2.9
P1        60    13.96       3.1
P1        60    14.06       3.2
P1        60    14.21       3.6
P1        60    14.08       3.7
P1        60    13.69       4.0
P1        60    14.08       4.7
P1        60    14.14       4.7

The lowest of them:
P1; a 10.090, b 10.100, c 10.162, α 119.5, β 100.0, γ 100.0
Ba 0.853 0.435 0.784
Ba 0.395 0.273 0.944
Ba 0.632 0.067 0.734
Ba 0.113 0.874 0.864
Ba 0.854 0.131 0.108
Ba 0.384 0.972 0.313
Ba 0.625 0.715 0.042
Ba 0.111 0.532 0.206
Ba 0.889 0.807 0.493
Ba 0.378 0.662 0.644
Ba 0.638 0.371 0.375
Ba 0.121 0.193 0.547
Zr 0.248 0.583 0.921
Zr 0.510 0.674 0.338
Ti 0.753 0.081 0.422
Ti 0.745 0.757 0.754
Si 0.761 0.466 0.149
Si 0.461 0.991 0.030
Ge 0.494 0.385 0.674
Ge 0.247 0.890 0.538
Ge 0.997 0.471 0.515
Ge 0.033 0.193 0.863
Pb 0.986 0.820 0.154
Pb 0.250 0.259 0.265
O 0.895 0.259 0.923
O 0.379 0.481 0.783
O 0.640 0.851 0.865
O 0.102 0.059 0.729
O 0.666 0.282 0.037
O 0.161 0.766 0.587
O 0.846 0.577 0.094
O 0.349 0.085 0.630
O 0.868 0.749 0.927
O 0.433 0.989 0.867
O 0.587 0.351 0.806
O 0.117 0.531 0.705
O 0.859 0.941 0.273
O 0.380 0.118 0.137
O 0.646 0.560 0.224
O 0.126 0.704 0.052
O 0.618 0.878 0.360
O 0.132 0.371 0.874
O 0.882 0.275 0.434
O 0.371 0.809 0.978
O 0.880 0.478 0.289
O 0.381 0.611 0.116
O 0.609 0.040 0.161
O 0.133 0.219 0.046
O 0.895 0.598 0.597
O 0.366 0.785 0.446
O 0.636 0.193 0.502
O 0.121 0.419 0.401
O 0.616 0.531 0.673
O 0.116 0.056 0.221
O 0.875 0.932 0.794
O 0.387 0.461 0.312
O 0.865 0.117 0.597
O 0.372 0.272 0.480
O 0.634 0.720 0.547
O 0.113 0.861 0.375
Ba has 10 to 12 O at 2.63–3.28 Å; Zr has 6 O at 2.02–2.14 Å; Ti has 5 O at 1.73–2.10 Å, not counting any longer bonds; Si has 4 O at 1.60–1.68 Å; Ge has 4 O at 1.72–1.83 Å; Pb has 6 O at 2.04–2.33 Å.

The lowest states of the two searches for Ba6ZrTiSi2GePbO18, in the potential:
group  atoms  Å³/atom  meV/atom
P1        60    14.24       0.0
P1        60    14.22       0.2
P1        30    14.69       0.5
P1        60    14.23       2.1
P1        60    14.11       4.0
P1        60    14.06       5.1
P1        30    13.66       5.2
P1        30    13.66       5.2
P1        30    14.69       5.2
P1        60    14.57       5.7
P1        60    14.04       6.1
P1        30    14.52       6.9

The lowest of them:
P1; a 7.150, b 10.215, c 12.451, α 105.3, β 102.6, γ 90.3
Ba 0.316 0.840 0.499
Ba 0.883 0.895 0.262
Ba 0.724 0.754 0.754
Ba 0.475 0.986 0.006
Ba 0.660 0.159 0.520
Ba 0.247 0.282 0.258
Ba 0.036 0.076 0.731
Ba 0.804 0.328 0.972
Ba 0.040 0.505 0.501
Ba 0.538 0.621 0.258
Ba 0.405 0.400 0.733
Ba 0.151 0.675 0.992
Zr 0.309 0.336 0.993
Zr 0.740 0.268 0.248
Ti 0.230 0.743 0.748
Ti 0.912 0.418 0.741
Si 0.039 0.555 0.204
Si 0.829 0.797 0.525
Si 0.507 0.069 0.778
Si 0.392 0.987 0.265
Ge 0.143 0.166 0.464
Ge 0.560 0.504 0.495
Pb 0.983 0.007 0.004
Pb 0.646 0.659 0.990
O 0.042 0.041 0.506
O 0.144 0.176 0.006
O 0.383 0.928 0.765
O 0.516 0.889 0.328
O 0.350 0.654 0.643
O 0.172 0.688 0.278
O 0.339 0.520 0.414
O 0.022 0.795 0.624
O 0.095 0.884 0.875
O 0.171 0.462 0.119
O 0.419 0.723 0.873
O 0.858 0.602 0.123
O 0.317 0.298 0.511
O 0.480 0.481 0.980
O 0.754 0.287 0.749
O 0.546 0.106 0.255
O 0.722 0.929 0.576
O 0.260 0.059 0.356
O 0.879 0.753 0.402
O 0.437 0.106 0.659
O 0.433 0.192 0.877
O 0.532 0.774 0.114
O 0.729 0.050 0.843
O 0.230 0.949 0.142
O 0.673 0.670 0.519
O 0.821 0.849 0.014
O 0.060 0.601 0.749
O 0.943 0.441 0.255
O 0.012 0.322 0.627
O 0.660 0.394 0.388
O 0.957 0.217 0.366
O 0.667 0.470 0.623
O 0.785 0.559 0.869
O 0.843 0.144 0.119
O 0.107 0.384 0.868
O 0.522 0.318 0.136
Ba has 8 to 12 O at 2.56–3.22 Å; Zr has 6 O at 1.98–2.25 Å; Ti has 6 O at 1.77–2.24 Å; Si has 4 O at 1.59–1.69 Å; Ge has 4 O at 1.71–1.85 Å; Pb has 5 or 6 O at 2.01–2.38 Å.

The lowest states of the two searches for Ba4ZrTiSiGePbO14, in the potential:
group  atoms  Å³/atom  meV/atom
P1        46    15.40       0.0
P1        46    14.93       3.1
P1        23    14.94       3.5
P1        46    15.44       4.9
P1        46    15.45       5.0
P1        46    16.04       6.1
P1        23    16.10       6.1
P1        23    16.10       6.1
P1        23    16.09       6.7
P1        46    16.07       7.7
P1        23    15.98       7.8
P1        46    16.10       8.2

The lowest of them:
P1; a 6.320, b 8.740, c 13.155, α 79.7, β 88.9, γ 82.3
Ba 0.553 0.837 0.306
Ba 0.044 0.130 0.203
Ba 0.012 0.235 0.483
Ba 0.448 0.740 0.993
Ba 0.964 0.870 0.794
Ba 0.442 0.164 0.690
Ba 0.555 0.253 0.005
Ba 0.992 0.737 0.515
Zr 0.244 0.532 0.246
Zr 0.765 0.456 0.755
Ti 0.752 0.479 0.246
Ti 0.255 0.516 0.755
Si 0.520 0.181 0.375
Si 0.075 0.177 0.886
Ge 0.931 0.826 0.111
Ge 0.484 0.820 0.621
Pb 0.505 0.494 0.499
Pb 0.001 0.495 0.999
O 0.516 0.343 0.285
O 0.929 0.661 0.215
O 0.044 0.371 0.292
O 0.800 0.395 0.124
O 0.259 0.490 0.092
O 0.269 0.615 0.380
O 0.528 0.627 0.196
O 0.750 0.513 0.394
O 0.189 0.864 0.129
O 0.758 0.083 0.376
O 0.334 0.083 0.351
O 0.458 0.250 0.482
O 0.882 0.753 0.999
O 0.736 0.977 0.131
O 0.081 0.332 0.790
O 0.490 0.649 0.718
O 0.480 0.365 0.803
O 0.263 0.478 0.606
O 0.742 0.376 0.620
O 0.742 0.504 0.907
O 0.963 0.620 0.708
O 0.206 0.598 0.876
O 0.684 0.925 0.646
O 0.255 0.034 0.868
O 0.834 0.140 0.871
O 0.117 0.241 0.992
O 0.558 0.740 0.510
O 0.227 0.925 0.618
Ba has 6 to 8 O at 2.53–3.08 Å; Zr has 6 O at 2.02–2.25 Å; Ti has 6 O at 1.84–2.05 Å; Si has 4 O at 1.62–1.68 Å; Ge has 4 O at 1.73–1.80 Å; Pb has 6 O at 2.04–2.27 Å.

The lowest states of the two searches for Ba6ZrTiSiGePbO16, in the potential:
group  atoms  Å³/atom  meV/atom
Cm        54    14.02       0.0
P1        54    14.02       0.5
P1        54    14.37       1.4
P1        54    14.37       1.6
P1        54    14.37       2.0
P1        54    14.36       2.2
Cm        54    14.00       2.2
P1        54    14.36       2.5
P1        54    14.36       2.7
P1        54    14.00       2.9
Cm        54    13.61       6.5
P1        54    13.99       6.7

The lowest of them:
Cm; a 44.211, b 5.816, c 5.888, α 90.0, β 90.0, γ 90.0
Ba 2a 0.219 0.000 0.498
Ba 2a 0.368 0.000 0.000
Ba 2a 0.047 0.000 0.483
Ba 2a 0.132 0.000 0.481
Ba 2a 0.464 0.000 0.977
Ba 2a 0.281 0.000 0.001
Ba 2a 0.217 0.500 0.001
Ba 2a 0.368 0.500 0.501
Ba 2a 0.049 0.500 0.983
Ba 2a 0.131 0.500 0.001
Ba 2a 0.464 0.500 0.501
Ba 2a 0.280 0.500 0.501
Zr 2a 0.176 0.000 0.996
Zr 2a 0.417 0.500 0.002
Ti 2a 0.007 0.000 0.983
Ti 2a 0.090 0.500 0.482
Si 2a 0.089 0.000 0.920
Si 2a 0.006 0.500 0.421
Ge 2a 0.322 0.000 0.501
Ge 2a 0.176 0.500 0.500
Pb 2a 0.415 0.000 0.499
Pb 2a 0.322 0.500 0.001
O 2a 0.280 0.000 0.499
O 2a 0.470 0.000 0.513
O 4b 0.176 0.745 0.744
O 4b 0.417 0.252 0.750
O 4b 0.323 0.237 0.735
O 4b 0.090 0.766 0.758
O 2a 0.126 0.000 0.008
O 2a 0.366 0.000 0.506
O 2a 0.222 0.000 0.004
O 4b 0.006 0.226 0.784
O 2a 0.054 0.000 0.019
O 2a 0.275 0.500 0.003
O 2a 0.462 0.500 0.021
O 4b 0.176 0.257 0.257
O 4b 0.415 0.750 0.249
O 4b 0.323 0.764 0.267
O 4b 0.090 0.273 0.283
O 2a 0.135 0.500 0.516
O 2a 0.369 0.500 0.996
O 2a 0.218 0.500 0.500
O 4b 0.006 0.735 0.258
O 2a 0.042 0.500 0.517
Ba has 9 or 12 O at 2.58–3.17 Å; Zr has 6 O at 2.00–2.23 Å; Ti has 6 O at 1.76–2.24 Å; Si has 4 O at 1.66–1.69 Å; Ge has 6 O at 1.84–2.02 Å; Pb has 6 O at 2.07–2.43 Å.

The lowest states of the two searches for Ba7ZrTiSiGe2PbO19, in the potential:
group  atoms  Å³/atom  meV/atom
P1        32    16.89       0.0
P1        64    16.82       0.1
P1        64    16.88       1.3
P1        32    16.91       2.0
P1        64    17.28       3.7
P1        32    16.82       4.6
P1        64    17.03       4.6
P1        64    17.10       4.7
P1        64    17.16       6.0
P1        64    17.17       8.7
P1        64    17.18       8.8
P1        64    17.16      12.6

The lowest of them:
P1; a 7.547, b 7.679, c 10.016, α 70.1, β 88.6, γ 82.2
Ba 0.931 0.232 0.735
Ba 0.589 0.297 0.376
Ba 0.030 0.888 0.469
Ba 0.514 0.199 0.028
Ba 0.053 0.273 0.102
Ba 0.399 0.491 0.664
Ba 0.295 0.742 0.085
Zr 0.387 0.028 0.710
Ti 0.692 0.603 0.920
Si 0.092 0.665 0.821
Ge 0.116 0.385 0.388
Ge 0.479 0.868 0.377
Pb 0.799 0.745 0.208
O 0.320 0.983 0.240
O 0.401 0.898 0.536
O 0.854 0.080 0.007
O 0.514 0.631 0.396
O 0.044 0.591 0.695
O 0.264 0.400 0.250
O 0.679 0.449 0.823
O 0.133 0.881 0.751
O 0.592 0.171 0.651
O 0.644 0.464 0.095
O 0.290 0.141 0.852
O 0.685 0.958 0.323
O 0.223 0.273 0.554
O 0.522 0.806 0.867
O 0.945 0.259 0.372
O 0.257 0.525 0.919
O 0.021 0.616 0.368
O 0.927 0.653 0.934
O 0.989 0.948 0.113
Ba has 6 to 8 O at 2.57–3.15 Å; Zr has 6 O at 1.98–2.31 Å; Ti has 4 O at 1.77–1.89 Å; Si has 4 O at 1.62–1.66 Å; Ge has 4 O at 1.74–1.79 Å; Pb has 3 O at 2.22–2.36 Å; O–O contacts of 1.49 Å.
